# A search for the easiest sulfiding for F1-1: Sr2SnB12O21

Its self-consistent runs, the preliminary ones and those for corrections included. Energies and band edges depend on the cutoff and k-points, and different programs and functionals share no zero
| Program | Functional | Cutoff (eV) | Cell | Å³/atom | k-points | Energy (eV) | Pressure (GPa) | Largest force (eV/Å) |
| --- | --- | --- | --- | --- | --- | --- | --- | --- |
| VASP | r2scan+rvv10 (spin) | 500 | Sn2B8O14 | 8.520 | 12 | −245.70216 |  | 0.1431 |
| VASP | r2scan+rvv10 | 600 | Sn2B8O14 | 8.464 | 8 | −245.71317 | −0.072 | 0.0185 |
| VASP | r2scan+rvv10 | 600 | Sn2B8O14 | 8.464 | 27 | −245.71226 | −0.070 | 0.0182 |
| VASP | r2scan+rvv10 (spin) | 500 | Sr2B8O14 | 8.378 | 12 | −247.12057 |  | 0.0966 |
| VASP | r2scan+rvv10 | 600 | Sr2B8O14 | 8.302 | 8 | −247.12100 | −0.023 | 0.0155 |
| VASP | r2scan+rvv10 | 600 | Sr2B8O14 | 8.302 | 27 | −247.12127 | −0.022 | 0.0155 |
| VASP | r2scan+rvv10 | 600 | S1H2 | 650.000 | 1 | −14.82476 | −0.001 | 0.0001 |
| VASP | r2scan+rvv10 | 600 | O1H2 | 650.000 | 1 | −15.06425 | −0.002 | 0.0013 |
| VASP | r2scan+rvv10 | 600 | O1H2 | 650.000 | 1 | −15.06427 | −0.002 | 0.0012 |
| VASP | r2scan+rvv10 (spin) | 500 | B6O9 | 9.215 | 12 | −134.32141 |  | 0.0608 |
| VASP | r2scan+rvv10 | 600 | B6O9 | 8.861 | 7 | −134.36670 | −0.094 | 0.0182 |
| VASP | r2scan+rvv10 | 600 | B6O9 | 8.861 | 28 | −134.36687 | −0.128 | 0.0183 |
| VASP | r2scan+rvv10 (spin) | 500 | Sn4S4 | 25.515 | 10 | −132.72158 |  | 0.0252 |
| VASP | r2scan+rvv10 | 600 | Sn4S4 | 24.638 | 8 | −132.74426 | 0.029 | 0.0032 |
| VASP | r2scan+rvv10 | 600 | Sn4S4 | 24.638 | 27 | −132.76723 | 0.047 | 0.0609 |
| VASP | r2scan+rvv10 (spin) | 500 | Sr4B8S16 | 19.004 | 7 | −293.27212 |  | 0.2656 |
| VASP | r2scan+rvv10 | 600 | Sr4B8S16 | 18.652 | 5 | −293.33160 | −0.003 | 0.0098 |
| VASP | r2scan+rvv10 | 600 | Sr4B8S16 | 18.652 | 20 | −293.33794 | 0.067 | 0.0099 |
